# A search for the first reaction for S1: Mg3TeI10

Its self-consistent runs, the preliminary ones and those for corrections included. Energies and band edges depend on the cutoff and k-points, and different programs and functionals share no zero
| Program | Functional | Cutoff (eV) | Cell | Å³/atom | k-points | Energy (eV) | Pressure (GPa) | Largest force (eV/Å) |
| --- | --- | --- | --- | --- | --- | --- | --- | --- |
| VASP | r2scan+rvv10 (spin) | 500 | Mg1I2 | 36.276 | 12 | −56.35275 |  | 0.0445 |
| VASP | r2scan+rvv10 | 600 | Mg1I2 | 34.425 | 7 | −56.37013 | −0.008 | 0.0004 |
| VASP | r2scan+rvv10 | 600 | Mg1I2 | 34.425 | 31 | −56.37313 | −0.014 | 0.0041 |
| VASP | r2scan+rvv10 (spin) | 500 | Mg2Te2I12 | 41.966 | 4 | −359.17199 |  | 0.0380 |
| VASP | r2scan+rvv10 | 600 | Mg2Te2I12 | 39.559 | 4 | −359.27643 | −0.004 | 0.0014 |
| VASP | r2scan+rvv10 | 600 | Mg2Te2I12 | 39.559 | 13 | −359.29646 | −0.024 | 0.0198 |
| VASP | r2scan+rvv10 | 600 | O1H2 | 650.000 | 1 | −15.06425 | −0.002 | 0.0013 |
| VASP | r2scan+rvv10 | 600 | O1H2 | 650.000 | 1 | −15.06426 | −0.002 | 0.0012 |
| VASP | r2scan+rvv10 (spin) | 500 | H24O12 | 7.553 | 6 | −189.25167 |  | 0.1471 |
| VASP | r2scan+rvv10 | 600 | H24O12 | 7.623 | 6 | −189.36404 | 0.038 | 0.0119 |
| VASP | r2scan+rvv10 | 600 | H24O12 | 7.623 | 16 | −189.36406 | −0.232 | 0.0119 |
| VASP | r2scan+rvv10 (spin) | 500 | H24O12 | 7.799 | 6 | −189.14530 |  | 0.1302 |
| VASP | r2scan+rvv10 | 600 | H24O12 | 7.701 | 6 | −189.29033 | 0.054 | 0.0072 |
| VASP | r2scan+rvv10 | 600 | H24O12 | 7.701 | 18 | −189.29000 | −0.189 | 0.0077 |
| VASP | r2scan+rvv10 (spin) | 500 | H8O4 | 6.227 | 12 | −63.04217 |  | 0.1829 |
| VASP | r2scan+rvv10 | 600 | H8O4 | 6.064 | 12 | −63.09340 | 0.126 | 0.0226 |
| VASP | r2scan+rvv10 | 600 | H8O4 | 6.064 | 40 | −63.09294 | −0.169 | 0.0225 |
| VASP | r2scan+rvv10 (spin) | 500 | Mg4H8I8O4 | 21.970 | 6 | −289.66123 |  | 0.1176 |
| VASP | r2scan+rvv10 | 600 | Mg4H8I8O4 | 21.341 | 4 | −289.74528 | −0.000 | 0.0171 |
| VASP | r2scan+rvv10 | 600 | Mg4H8I8O4 | 21.341 | 15 | −289.75314 | −0.050 | 0.0146 |
| VASP | r2scan+rvv10 (spin) | 500 | H4I2Mg1O2 | 18.378 | 14 | −88.42602 |  | 0.2389 |
| VASP | r2scan+rvv10 | 600 | H4I2Mg1O2 | 17.265 | 10 | −88.48140 | 0.026 | 0.0102 |
| VASP | r2scan+rvv10 | 600 | H4I2Mg1O2 | 17.265 | 47 | −88.48311 | −0.059 | 0.0109 |
| VASP | r2scan+rvv10 (spin) | 500 | Mg2H16I4O8 | 14.495 | 6 | −240.98903 |  | 0.2192 |
| VASP | r2scan+rvv10 | 600 | Mg2H16I4O8 | 13.394 | 6 | −241.14890 | 0.063 | 0.0262 |
| VASP | r2scan+rvv10 | 600 | Mg2H16I4O8 | 13.394 | 20 | −241.15206 | −0.034 | 0.0263 |
